# A search for the easiest sulfiding for S1: Ce3Tl2Zn2O9

Its self-consistent runs, the preliminary ones and those for corrections included. Energies and band edges depend on the cutoff and k-points, and different programs and functionals share no zero
| Program | Functional | Cutoff (eV) | Cell | Å³/atom | k-points | Energy (eV) | Pressure (GPa) | Largest force (eV/Å) |
| --- | --- | --- | --- | --- | --- | --- | --- | --- |
| VASP | r2scan+rvv10 (spin) | 500 | Ce1O2 | 13.376 | 10 | −53.44395 |  | 0.0000 |
| VASP | r2scan+rvv10 | 600 | Ce1O2 | 13.320 | 8 | −53.45050 | −0.011 | 0.0000 |
| VASP | r2scan+rvv10 | 600 | Ce1O2 | 13.320 | 29 | −53.45073 | −0.040 | 0.0000 |
| VASP | r2scan+rvv10 (spin) | 500 | Tl4O2 | 23.968 | 8 | −226.03587 |  | 0.0510 |
| VASP | r2scan+rvv10 | 600 | Tl4O2 | 22.494 | 8 | −226.08005 | −0.036 | 0.0065 |
| VASP | r2scan+rvv10 | 600 | Tl4O2 | 22.494 | 21 | −226.05243 | 0.112 | 0.0413 |
| VASP | r2scan+rvv10 (spin) | 500 | Zn2O2 | 11.788 | 21 | −35.15906 |  | 0.0176 |
| VASP | r2scan+rvv10 | 600 | Zn2O2 | 11.757 | 10 | −35.15202 | −0.087 | 0.0009 |
| VASP | r2scan+rvv10 | 600 | Zn2O2 | 11.757 | 48 | −35.15797 | −0.015 | 0.0007 |
| VASP | r2scan+rvv10 | 600 | S1H2 | 650.000 | 1 | −14.82476 | −0.001 | 0.0001 |
| VASP | r2scan+rvv10 | 600 | S1H2 | 650.000 | 1 | −14.82476 | −0.001 | 0.0002 |
| VASP | r2scan+rvv10 | 600 | O1H2 | 650.000 | 1 | −15.06425 | −0.002 | 0.0013 |
| VASP | r2scan+rvv10 | 600 | O1H2 | 650.000 | 1 | −15.06427 | −0.002 | 0.0012 |
| VASP | r2scan+rvv10 (spin) | 500 | Tl18S9 | 30.634 | 3 | −1028.45544 |  | 0.2699 |
| VASP | r2scan+rvv10 | 600 | Tl18S9 | 28.225 | 2 | −1029.30469 | −0.017 | 0.0253 |
| VASP | r2scan+rvv10 | 600 | Tl18S9 | 28.225 | 8 | −1028.69169 | 0.450 | 0.1357 |
